# A comparison of methods: Li2Cr2AsBr5 (part 2 of 2)

The nominal charges in Li2Cr2AsBr5 are Li +1, Cr +3, As -3 and Br -1.

VASP's OUTCAR for polymorph S11, relaxed in r2SCAN+D3(BJ)
  FREE ENERGIE OF THE ION-ELECTRON SYSTEM (eV)
  ---------------------------------------------------
  free  energy   TOTEN  =      -813.83029651 eV
  energy  without entropy=     -813.76251400  energy(sigma->0) =     -813.79640525
 Edisp (eV)   -8.50224
  in kB      -4.14826    -4.13777    -4.18199    -0.01412     0.02752    -0.01534
  external pressure =       -4.16 kB  Pullay stress =        0.00 kB
 VOLUME and BASIS-vectors are now :
 -----------------------------------------------------------------------------
  energy-cutoff  :      600.00
  volume of cell :     1383.22
      direct lattice vectors                 reciprocal lattice vectors
     8.335932733 -0.001026524  0.003719148     0.119963908 -0.041563318 -0.014446913
     3.391947827  9.792575166 -0.006963655     0.000023131  0.102093343 -0.023666755
     3.400776100  3.926701818 16.942279310    -0.000026325  0.000051087  0.059017379
  length of vectors
     8.335933626 10.363391671 17.720753185     0.127779348  0.104800603  0.059017407

VASP's OUTCAR for polymorph S11, relaxed in r2SCAN+D4
  FREE ENERGIE OF THE ION-ELECTRON SYSTEM (eV)
  ---------------------------------------------------
  free  energy   TOTEN  =      -811.01571452 eV
  energy  without entropy=     -810.94619709  energy(sigma->0) =     -810.98095581
  Edisp (eV):   -5.59043
  in kB      -3.42640    -3.41257    -3.59710     0.00166    -0.03146    -0.00957
  external pressure =       -3.48 kB  Pullay stress =        0.00 kB
 VOLUME and BASIS-vectors are now :
 -----------------------------------------------------------------------------
  energy-cutoff  :      600.00
  volume of cell :     1404.32
      direct lattice vectors                 reciprocal lattice vectors
     8.360699146 -0.000210805  0.010481452     0.119624312 -0.041522484 -0.014467438
     3.402987144  9.811374240 -0.021609132     0.000031710  0.101860325 -0.023245581
     3.424966344  3.904410496 17.113494640    -0.000073226  0.000154050  0.058412928
  length of vectors
     8.360705719 10.384789498 17.884253258     0.127449596  0.104479108  0.058413177

VASP's OUTCAR for polymorph S11, relaxed in r2SCAN+rVV10
  FREE ENERGIE OF THE ION-ELECTRON SYSTEM (eV)
  ---------------------------------------------------
  free  energy   TOTEN  =      -791.11904309 eV
  energy  without entropy=     -791.05165615  energy(sigma->0) =     -791.08534962
  in kB      -3.13933    -3.07695    -3.05782     0.00465    -0.05083     0.00340
  external pressure =       -3.09 kB  Pullay stress =        0.00 kB
 VOLUME and BASIS-vectors are now :
 -----------------------------------------------------------------------------
  energy-cutoff  :      600.00
  volume of cell :     1386.74
      direct lattice vectors                 reciprocal lattice vectors
     8.348377498  0.000000000  0.000000000     0.119783754 -0.041511760 -0.014361012
     3.398219109  9.805689757 -0.000000000    -0.000000000  0.101981607 -0.023760708
     3.398781445  3.946876487 16.940101642    -0.000000000  0.000000000  0.059031523
  length of vectors
     8.348377498 10.377834298 17.722770465     0.127583748  0.104713034  0.059031523

VASP's OUTCAR for polymorph S8, relaxed in r2SCAN+D3(BJ)
  FREE ENERGIE OF THE ION-ELECTRON SYSTEM (eV)
  ---------------------------------------------------
  free  energy   TOTEN  =      -813.84020335 eV
  energy  without entropy=     -813.77219215  energy(sigma->0) =     -813.80619775
 Edisp (eV)   -8.50513
  in kB      -3.86018    -3.85029    -3.89748     0.01182    -0.00223    -0.00564
  external pressure =       -3.87 kB  Pullay stress =        0.00 kB
 VOLUME and BASIS-vectors are now :
 -----------------------------------------------------------------------------
  energy-cutoff  :      600.00
  volume of cell :     1382.85
      direct lattice vectors                 reciprocal lattice vectors
     8.331416186 -0.000137876 -0.003220161     0.120033912  0.041567245  0.014516246
    -3.388898208  9.788756389 -0.007503761     0.000003856  0.102163652  0.005601518
    -1.728833127 -0.929714493 16.957847098     0.000022795  0.000053100  0.058974985
  length of vectors
     8.331416809 10.358785595 17.071081138     0.127854203  0.102317099  0.058975013

VASP's OUTCAR for polymorph S8, relaxed in r2SCAN+D4
  FREE ENERGIE OF THE ION-ELECTRON SYSTEM (eV)
  ---------------------------------------------------
  free  energy   TOTEN  =      -811.02903493 eV
  energy  without entropy=     -810.95936104  energy(sigma->0) =     -810.99419798
  Edisp (eV):   -5.60520
  in kB      -2.79187    -2.80337    -2.87264    -0.00408    -0.01303    -0.01342
  external pressure =       -2.82 kB  Pullay stress =        0.00 kB
 VOLUME and BASIS-vectors are now :
 -----------------------------------------------------------------------------
  energy-cutoff  :      600.00
  volume of cell :     1400.72
      direct lattice vectors                 reciprocal lattice vectors
     8.351656096  0.000003104 -0.007642840     0.119749987  0.041517191  0.014502188
    -3.396965009  9.804238749 -0.017786038     0.000005157  0.102008785  0.005676845
    -1.742026521 -0.952108471 17.110281316     0.000053495  0.000124582  0.058456772
  length of vectors
     8.351659593 10.376067900 17.225065854     0.127569785  0.102166623  0.058456929

VASP's OUTCAR for polymorph S8, relaxed in r2SCAN+rVV10
  FREE ENERGIE OF THE ION-ELECTRON SYSTEM (eV)
  ---------------------------------------------------
  free  energy   TOTEN  =      -791.12851274 eV
  energy  without entropy=     -791.06048827  energy(sigma->0) =     -791.09450050
  in kB      -2.90752    -2.89775    -2.95601    -0.00186    -0.01801    -0.01824
  external pressure =       -2.92 kB  Pullay stress =        0.00 kB
 VOLUME and BASIS-vectors are now :
 -----------------------------------------------------------------------------
  energy-cutoff  :      600.00
  volume of cell :     1387.47
      direct lattice vectors                 reciprocal lattice vectors
     8.343288044  0.000000000  0.000000000     0.119856823  0.041498289  0.014423679
    -3.393564698  9.801413451 -0.000000000    -0.000000000  0.102026101  0.005506229
    -1.724753835 -0.915673512 16.966711720    -0.000000000  0.000000000  0.058938940
  length of vectors
     8.343288044 10.372270098 17.078716004     0.127655037  0.102174575  0.058938940

VASP's OUTCAR for polymorph S634, relaxed in r2SCAN+D3(BJ)
  FREE ENERGIE OF THE ION-ELECTRON SYSTEM (eV)
  ---------------------------------------------------
  free  energy   TOTEN  =      -271.61374951 eV
  energy  without entropy=     -271.61374951  energy(sigma->0) =     -271.61374951
 Edisp (eV)   -2.80573
  in kB      -3.31254    -3.71121    -3.39044    -0.02924     0.00852    -0.05261
  external pressure =       -3.47 kB  Pullay stress =        0.00 kB
 VOLUME and BASIS-vectors are now :
 -----------------------------------------------------------------------------
  energy-cutoff  :      600.00
  volume of cell :      465.19
      direct lattice vectors                 reciprocal lattice vectors
     6.331784798 -0.000000365  0.002506958     0.157954486 -0.000772238 -0.053376427
     0.039520142  7.972254270  0.001609458     0.000012539  0.125441364 -0.031651500
     3.126088313  2.325394205  9.217250798    -0.000042964 -0.000021694  0.108512264
  length of vectors
     6.331785294  7.972352387 10.006877566     0.166731098  0.129372923  0.108512275

VASP's OUTCAR for polymorph S634, relaxed in r2SCAN+D4
  FREE ENERGIE OF THE ION-ELECTRON SYSTEM (eV)
  ---------------------------------------------------
  free  energy   TOTEN  =      -270.67377915 eV
  energy  without entropy=     -270.67377915  energy(sigma->0) =     -270.67377915
  Edisp (eV):   -1.83125
  in kB      -3.41556    -3.78473    -3.49143    -0.00589     0.00338    -0.04968
  external pressure =       -3.56 kB  Pullay stress =        0.00 kB
 VOLUME and BASIS-vectors are now :
 -----------------------------------------------------------------------------
  energy-cutoff  :      600.00
  volume of cell :      472.42
      direct lattice vectors                 reciprocal lattice vectors
     6.345743533  0.002602316  0.002268623     0.157605265 -0.000807320 -0.053110811
     0.042887787  8.039134029  0.005068423    -0.000039740  0.124411612 -0.031551310
     3.133580727  2.350165704  9.263113695    -0.000038577 -0.000067876  0.107985332
  length of vectors
     6.345744472  8.039250026 10.057230351     0.166315452  0.128350052  0.107985360

VASP's OUTCAR for polymorph S634, relaxed in r2SCAN+rVV10
  FREE ENERGIE OF THE ION-ELECTRON SYSTEM (eV)
  ---------------------------------------------------
  free  energy   TOTEN  =      -264.05656767 eV
  energy  without entropy=     -264.05656767  energy(sigma->0) =     -264.05656767
  in kB      -3.09092    -3.43897    -3.14959     0.02129    -0.01336    -0.01983
  external pressure =       -3.23 kB  Pullay stress =        0.00 kB
 VOLUME and BASIS-vectors are now :
 -----------------------------------------------------------------------------
  energy-cutoff  :      600.00
  volume of cell :      468.23
      direct lattice vectors                 reciprocal lattice vectors
     6.340875657 -0.009083631  0.014921571     0.157829544 -0.001145144 -0.052803877
     0.051076388  7.992223755 -0.020659142     0.000254121  0.125037617 -0.031870059
     3.108561821  2.348930014  9.240477473    -0.000254296  0.000281399  0.108233531
  length of vectors
     6.340899721  7.992413663 10.028312556     0.166432346  0.129035541  0.108234196

VASP's OUTCAR for CrBr2, relaxed in r2SCAN+D3(BJ)
  FREE ENERGIE OF THE ION-ELECTRON SYSTEM (eV)
  ---------------------------------------------------
  free  energy   TOTEN  =       -93.60965413 eV
  energy  without entropy=      -93.60965413  energy(sigma->0) =      -93.60965413
 Edisp (eV)   -0.86039
  in kB      -3.67226    -3.39210    -3.18556     0.00000     0.00000     0.00000
  external pressure =       -3.42 kB  Pullay stress =        0.00 kB
 VOLUME and BASIS-vectors are now :
 -----------------------------------------------------------------------------
  energy-cutoff  :      600.00
  volume of cell :      159.79
      direct lattice vectors                 reciprocal lattice vectors
    -3.638780128 -0.000000000  0.000000000    -0.274817374 -0.140499613 -0.000000000
    -1.819390064  3.558728666  0.000000000    -0.000000000  0.280999226  0.000000000
     0.000000000  0.000000000-12.339222081    -0.000000000  0.000000000 -0.081042386
  length of vectors
     3.638780128  3.996839992 12.339222081     0.308649851  0.280999226  0.081042386

VASP's OUTCAR for CrBr2, relaxed in r2SCAN+D4
  FREE ENERGIE OF THE ION-ELECTRON SYSTEM (eV)
  ---------------------------------------------------
  free  energy   TOTEN  =       -93.41931070 eV
  energy  without entropy=      -93.41931070  energy(sigma->0) =      -93.41931070
  Edisp (eV):   -0.65766
  in kB      -3.68574    -3.40847    -3.28316     0.00000     0.00000     0.00000
  external pressure =       -3.46 kB  Pullay stress =        0.00 kB
 VOLUME and BASIS-vectors are now :
 -----------------------------------------------------------------------------
  energy-cutoff  :      600.00
  volume of cell :      162.42
      direct lattice vectors                 reciprocal lattice vectors
    -3.643292753 -0.000000000  0.000000000    -0.274476982 -0.139711353 -0.000000000
    -1.821646377  3.578807224  0.000000000    -0.000000000  0.279422706  0.000000000
     0.000000000  0.000000000-12.456926307    -0.000000000  0.000000000 -0.080276625
  length of vectors
     3.643292753  4.015751071 12.456926307     0.307988435  0.279422706  0.080276625

VASP's OUTCAR for CrBr2, relaxed in r2SCAN+rVV10
  FREE ENERGIE OF THE ION-ELECTRON SYSTEM (eV)
  ---------------------------------------------------
  free  energy   TOTEN  =       -91.15375481 eV
  energy  without entropy=      -91.15375481  energy(sigma->0) =      -91.15375481
  in kB      -3.97636    -3.87035    -3.31921     0.00000     0.00000     0.00000
  external pressure =       -3.72 kB  Pullay stress =        0.00 kB
 VOLUME and BASIS-vectors are now :
 -----------------------------------------------------------------------------
  energy-cutoff  :      600.00
  volume of cell :      160.04
      direct lattice vectors                 reciprocal lattice vectors
    -3.642301472 -0.000000000  0.000000000    -0.274551683 -0.140614167 -0.000000000
    -1.821150736  3.555829470  0.000000000     0.000000000  0.281228335  0.000000000
     0.000000000  0.000000000-12.356658731    -0.000000000  0.000000000 -0.080928026
  length of vectors
     3.642301472  3.995061104 12.356658731     0.308465510  0.281228335  0.080928026

VASP's OUTCAR for LiBr, relaxed in r2SCAN+D3(BJ)
  FREE ENERGIE OF THE ION-ELECTRON SYSTEM (eV)
  ---------------------------------------------------
  free  energy   TOTEN  =       -21.12540904 eV
  energy  without entropy=      -21.12540904  energy(sigma->0) =      -21.12540904
 Edisp (eV)   -0.23410
  in kB      -0.58442    -0.58442    -0.58442    -0.00000     0.00000    -0.00000
  external pressure =       -0.58 kB  Pullay stress =        0.00 kB
 VOLUME and BASIS-vectors are now :
 -----------------------------------------------------------------------------
  energy-cutoff  :      600.00
  volume of cell :       39.93
      direct lattice vectors                 reciprocal lattice vectors
    -0.000000000  2.712906943  2.712906943    -0.184304147  0.184304147  0.184304147
     2.712906943 -0.000000000  2.712906943     0.184304147 -0.184304147  0.184304147
     2.712906943  2.712906943 -0.000000000     0.184304147  0.184304147 -0.184304147
  length of vectors
     3.836629792  3.836629792  3.836629792     0.319224147  0.319224147  0.319224147

VASP's OUTCAR for LiBr, relaxed in r2SCAN+D4
  FREE ENERGIE OF THE ION-ELECTRON SYSTEM (eV)
  ---------------------------------------------------
  free  energy   TOTEN  =       -21.00332211 eV
  energy  without entropy=      -21.00332211  energy(sigma->0) =      -21.00332211
  Edisp (eV):   -0.10926
  in kB      -0.41125    -0.41125    -0.41125    -0.00000    -0.00000     0.00000
  external pressure =       -0.41 kB  Pullay stress =        0.00 kB
 VOLUME and BASIS-vectors are now :
 -----------------------------------------------------------------------------
  energy-cutoff  :      600.00
  volume of cell :       40.62
      direct lattice vectors                 reciprocal lattice vectors
     0.000000000  2.728334840  2.728334840    -0.183261964  0.183261964  0.183261964
     2.728334840 -0.000000000  2.728334840     0.183261964 -0.183261964  0.183261964
     2.728334840  2.728334840 -0.000000000     0.183261964  0.183261964 -0.183261964
  length of vectors
     3.858448133  3.858448133  3.858448133     0.317419032  0.317419032  0.317419032

VASP's OUTCAR for LiBr, relaxed in r2SCAN+rVV10
  FREE ENERGIE OF THE ION-ELECTRON SYSTEM (eV)
  ---------------------------------------------------
  free  energy   TOTEN  =       -20.61835915 eV
  energy  without entropy=      -20.61835915  energy(sigma->0) =      -20.61835915
  in kB      -0.34661    -0.34661    -0.34661     0.00000    -0.00000     0.00000
  external pressure =       -0.35 kB  Pullay stress =        0.00 kB
 VOLUME and BASIS-vectors are now :
 -----------------------------------------------------------------------------
  energy-cutoff  :      600.00
  volume of cell :       40.37
      direct lattice vectors                 reciprocal lattice vectors
    -0.000000000  2.722811867  2.722811867    -0.183633694  0.183633694  0.183633694
     2.722811867  0.000000000  2.722811867     0.183633694 -0.183633694  0.183633694
     2.722811867  2.722811867 -0.000000000     0.183633694  0.183633694 -0.183633694
  length of vectors
     3.850637470  3.850637470  3.850637470     0.318062887  0.318062887  0.318062887

VASP's OUTCAR for CrAs2, relaxed in r2SCAN+D3(BJ)
  FREE ENERGIE OF THE ION-ELECTRON SYSTEM (eV)
  ---------------------------------------------------
  free  energy   TOTEN  =       -95.11447067 eV
  energy  without entropy=      -95.11177922  energy(sigma->0) =      -95.11312495
 Edisp (eV)   -1.28321
  in kB      -8.42526    -7.25624   -10.86284     0.00000     0.00000     0.00000
  external pressure =       -8.85 kB  Pullay stress =        0.00 kB
 VOLUME and BASIS-vectors are now :
 -----------------------------------------------------------------------------
  energy-cutoff  :      600.00
  volume of cell :      102.83
      direct lattice vectors                 reciprocal lattice vectors
     0.000000000  0.000000000  3.078129173     0.000000000  0.000000000  0.324872656
     5.339952801  0.000000000  0.000000000     0.187267573  0.000000000  0.000000000
     0.000000000  6.256152727  0.000000000     0.000000000  0.159842645  0.000000000
  length of vectors
     3.078129173  5.339952801  6.256152727     0.324872656  0.187267573  0.159842645

VASP's OUTCAR for CrAs2, relaxed in r2SCAN+D4
  FREE ENERGIE OF THE ION-ELECTRON SYSTEM (eV)
  ---------------------------------------------------
  free  energy   TOTEN  =       -94.96462506 eV
  energy  without entropy=      -94.96136662  energy(sigma->0) =      -94.96299584
  Edisp (eV):   -1.12876
  in kB      -8.63737    -7.07160   -10.25552    -0.00000     0.00000     0.00000
  external pressure =       -8.65 kB  Pullay stress =        0.00 kB
 VOLUME and BASIS-vectors are now :
 -----------------------------------------------------------------------------
  energy-cutoff  :      600.00
  volume of cell :      103.30
      direct lattice vectors                 reciprocal lattice vectors
     0.000000000  0.000000000  3.085365701     0.000000000  0.000000000  0.324110688
     5.344496656  0.000000000  0.000000000     0.187108359  0.000000000  0.000000000
     0.000000000  6.264254276  0.000000000     0.000000000  0.159635921  0.000000000
  length of vectors
     3.085365701  5.344496656  6.264254276     0.324110688  0.187108359  0.159635921

VASP's OUTCAR for CrAs2, relaxed in r2SCAN+rVV10
  FREE ENERGIE OF THE ION-ELECTRON SYSTEM (eV)
  ---------------------------------------------------
  free  energy   TOTEN  =       -91.55996669 eV
  energy  without entropy=      -91.55696705  energy(sigma->0) =      -91.55846687
  in kB      -5.37419    -7.66259    -7.69722    -0.00000     0.00000     0.00000
  external pressure =       -6.91 kB  Pullay stress =        0.00 kB
 VOLUME and BASIS-vectors are now :
 -----------------------------------------------------------------------------
  energy-cutoff  :      600.00
  volume of cell :      103.32
      direct lattice vectors                 reciprocal lattice vectors
     0.000000000  0.000000000  3.083191548     0.000000000  0.000000000  0.324339239
     5.341718407  0.000000000  0.000000000     0.187205675  0.000000000  0.000000000
     0.000000000  6.273172467  0.000000000     0.000000000  0.159408976  0.000000000
  length of vectors
     3.083191548  5.341718407  6.273172467     0.324339239  0.187205675  0.159408976

VASP's OUTCAR for As, relaxed in r2SCAN+D3(BJ)
  FREE ENERGIE OF THE ION-ELECTRON SYSTEM (eV)
  ---------------------------------------------------
  free  energy   TOTEN  =       -29.83481410 eV
  energy  without entropy=      -29.83407335  energy(sigma->0) =      -29.83444372
 Edisp (eV)   -0.39186
  in kB       0.57028     0.57028     1.09615     0.00000    -0.00000    -0.00000
  external pressure =        0.75 kB  Pullay stress =        0.00 kB
 VOLUME and BASIS-vectors are now :
 -----------------------------------------------------------------------------
  energy-cutoff  :      600.00
  volume of cell :       43.05
      direct lattice vectors                 reciprocal lattice vectors
    -1.880539142  3.257189340 -0.000000000    -0.265881198  0.153506581  0.094850630
     1.880539142  3.257189340 -0.000000000     0.265881198  0.153506581 -0.189701260
    -1.880539142 -1.085729780 -3.514297508    -0.000000000 -0.000000000 -0.284551891
  length of vectors
     3.761078285  3.761078285  4.131043887     0.321331175  0.360892851  0.284551891

VASP's OUTCAR for As, relaxed in r2SCAN+D4
  FREE ENERGIE OF THE ION-ELECTRON SYSTEM (eV)
  ---------------------------------------------------
  free  energy   TOTEN  =       -29.76234128 eV
  energy  without entropy=      -29.76163953  energy(sigma->0) =      -29.76199041
  Edisp (eV):   -0.31384
  in kB      -0.62268    -0.62268     1.64224     0.00000    -0.00000     0.00000
  external pressure =        0.13 kB  Pullay stress =        0.00 kB
 VOLUME and BASIS-vectors are now :
 -----------------------------------------------------------------------------
  energy-cutoff  :      600.00
  volume of cell :       43.65
      direct lattice vectors                 reciprocal lattice vectors
    -1.881643366  3.259101912 -0.000000000    -0.265725168  0.153416497  0.093656175
     1.881643366  3.259101912 -0.000000000     0.265725168  0.153416497 -0.187312350
    -1.881643366 -1.086367304 -3.559117526    -0.000000000 -0.000000000 -0.280968525
  length of vectors
     3.763286733  3.763286733  4.169903265     0.320808301  0.359489086  0.280968525

VASP's OUTCAR for As, relaxed in r2SCAN+rVV10
  FREE ENERGIE OF THE ION-ELECTRON SYSTEM (eV)
  ---------------------------------------------------
  free  energy   TOTEN  =       -28.61463559 eV
  energy  without entropy=      -28.61398888  energy(sigma->0) =      -28.61431223
  in kB      -0.58770    -0.58770     2.60793     0.00000     0.00000     0.00000
  external pressure =        0.48 kB  Pullay stress =        0.00 kB
 VOLUME and BASIS-vectors are now :
 -----------------------------------------------------------------------------
  energy-cutoff  :      600.00
  volume of cell :       43.33
      direct lattice vectors                 reciprocal lattice vectors
    -1.885621876  3.265992893  0.000000000    -0.265164510  0.153092801  0.094754221
     1.885621876  3.265992893  0.000000000     0.265164510  0.153092801 -0.189508443
    -1.885621876 -1.088664298 -3.517873175     0.000000000  0.000000000 -0.284262664
  length of vectors
     3.771243752  3.771243752  4.137171919     0.320512067  0.360087590  0.284262664

VASP's OUTCAR for CrAs, relaxed in r2SCAN+D3(BJ)
  FREE ENERGIE OF THE ION-ELECTRON SYSTEM (eV)
  ---------------------------------------------------
  free  energy   TOTEN  =       -65.50307532 eV
  energy  without entropy=      -65.49632974  energy(sigma->0) =      -65.49970253
 Edisp (eV)   -0.81292
  in kB     -11.23277   -11.23277   -18.27194     0.00000    -0.00000    -0.00000
  external pressure =      -13.58 kB  Pullay stress =        0.00 kB
 VOLUME and BASIS-vectors are now :
 -----------------------------------------------------------------------------
  energy-cutoff  :      600.00
  volume of cell :       67.00
      direct lattice vectors                 reciprocal lattice vectors
     3.598882115 -0.000000000  0.000000000     0.277864061  0.160424890 -0.000000000
    -1.799441057  3.116723337  0.000000000     0.000000000  0.320849781 -0.000000000
     0.000000000  0.000000000  5.972908307    -0.000000000 -0.000000000  0.167422627
  length of vectors
     3.598882115  3.598882115  5.972908307     0.320849781  0.320849781  0.167422627

VASP's OUTCAR for CrAs, relaxed in r2SCAN+D4
  FREE ENERGIE OF THE ION-ELECTRON SYSTEM (eV)
  ---------------------------------------------------
  free  energy   TOTEN  =       -65.45248381 eV
  energy  without entropy=      -65.44579008  energy(sigma->0) =      -65.44913694
  Edisp (eV):   -0.75998
  in kB     -11.23811   -11.23811   -18.54746    -0.00000     0.00000     0.00000
  external pressure =      -13.67 kB  Pullay stress =        0.00 kB
 VOLUME and BASIS-vectors are now :
 -----------------------------------------------------------------------------
  energy-cutoff  :      600.00
  volume of cell :       67.23
      direct lattice vectors                 reciprocal lattice vectors
     3.602952735  0.000000000  0.000000000     0.277550130  0.160243642  0.000000000
    -1.801476368  3.120248597  0.000000000     0.000000000  0.320487285  0.000000000
     0.000000000  0.000000000  5.980456535     0.000000000  0.000000000  0.167211315
  length of vectors
     3.602952735  3.602952735  5.980456535     0.320487285  0.320487285  0.167211315

VASP's OUTCAR for CrAs, relaxed in r2SCAN+rVV10
  FREE ENERGIE OF THE ION-ELECTRON SYSTEM (eV)
  ---------------------------------------------------
  free  energy   TOTEN  =      -126.35735808 eV
  energy  without entropy=     -126.34156831  energy(sigma->0) =     -126.34946320
  in kB     -13.51130   -14.75994   -14.55211     0.00000     0.00000     0.00000
  external pressure =      -14.27 kB  Pullay stress =        0.00 kB
 VOLUME and BASIS-vectors are now :
 -----------------------------------------------------------------------------
  energy-cutoff  :      600.00
  volume of cell :      134.88
      direct lattice vectors                 reciprocal lattice vectors
     0.000000000 -3.616479941  0.000000000    -0.000000000 -0.276511972 -0.000000000
    -5.945611412  0.000000000  0.000000000    -0.168191281 -0.000000000 -0.000000000
     0.000000000  0.000000000 -6.272815338    -0.000000000 -0.000000000 -0.159418052
  length of vectors
     3.616479941  5.945611412  6.272815338     0.276511972  0.168191281  0.159418052
